# The study of a defect in HSE06 for F1-1: KRb4Mg9Au4H27

Its self-consistent runs, the preliminary ones and those for corrections included. Energies and band edges depend on the cutoff and k-points, and different programs and functionals share no zero. A gap that is reported also takes in k-points off these meshes
| Program | Functional | Cutoff (eV) | Cell | Å³/atom | k-points | Energy (eV) | Band edges on its mesh (eV) | Pressure (GPa) | Largest force (eV/Å) |
| --- | --- | --- | --- | --- | --- | --- | --- | --- | --- |
| Our DFT code | r2scan+rvv10 | 500 | Rb4K1Mg9Au4H27 | 14.770 | 10 | −85063.40467 | 3.5669 6.1104 | 0.040 | 0.0386 |
| Our DFT code | r2scan+rvv10 | 500 | Rb4K1Mg9Au4H27 | 14.778 | 10 | −85063.40634 | 3.5755 6.1101 | −0.004 | 0.0050 |
| Our DFT code | r2scan+rvv10 | 500 | Rb4K1Mg9Au4H27 | 14.778 | 36 | −85063.40594 | 3.5840 6.0754 | −0.003 | 0.0054 |
| Our DFT code | r2scan (the frozen core as stored) | 500 | Rb4K1Mg9Au4H27 | 14.778 | 10 | −85087.58815 | 3.5993 6.1909 | 0.462 | 0.0314 |
| Our DFT code | r2scan (the frozen core as stored) | 500 | Rb4K1Mg9Au4H27 | 14.778 | 36 | −85087.58776 | 3.6075 6.1582 | 0.462 | 0.0312 |
| Our DFT code | r2scan (the frozen core as stored) | 500 | Rb4K1Mg9Au4H27 | 14.778 | 36 | −85087.58776 | 3.6075 6.1582 |  |  |
| Our DFT code | hse06 (the frozen core as stored) | 500 | Rb4K1Mg9Au4H27 | 14.778 | 6 | −84981.94970 | 3.2244 6.2945 |  |  |
| Our DFT code | r2scan (the frozen core as stored) | 500 | Rb4K1Mg9Au4H27 | 14.778 | 19 | −85087.58779 | 3.6022 6.1799 | 0.462 | 0.0312 |
| VASP | r2scan | 330 | Rb4K1Mg9Au4H27 | 14.778 | 19 | −405.23248 |  | −0.234 | 0.0490 |
| VASP | r2scan+rvv10 | 330 | Rb4K1Mg9Au4H27 | 14.778 | 19 | −400.77666 |  | −0.647 | 0.0633 |
| Our DFT code | r2scan | 500 | Rb4K1Mg9Au4H27 | 14.778 | 10 | −85087.58055 | 3.6003 6.1925 | 0.467 | 0.0296 |
| Our DFT code | r2scan | 500 | Rb4K1Mg9Au4H27 | 14.778 | 36 | −85087.58017 | 3.6085 6.1597 | 0.467 | 0.0294 |
| Our DFT code | r2scan | 500 | Rb4K1Mg9Au4H27 | 14.778 | 10 | −85087.58055 | 3.6003 6.1925 |  |  |
| Our DFT code | r2scan | 500 | Rb4K1Mg9Au4H27 | 14.778 | 14 | −85087.58055 | 3.5989 6.1815 |  |  |

Its other runs
| Program | Run | Functional | Cutoff or basis | Atoms | k-mesh | Charge | Energy (eV) | Levels round the gap (eV) |
| --- | --- | --- | --- | --- | --- | --- | --- | --- |
| VASP | supercell | pbesol | 300 eV | 90 | one point |  | −264.86050 | −0.494 −0.444 1.914 1.985 |
| VASP | supercell | pbesol | 300 eV | 89 | one point | +1 | −262.22799 | −0.467 −0.417 1.731 1.948 |
| VASP | supercell | pbesol | 300 eV | 89 | one point | +1 | −262.18206 | −0.931 −0.462 1.711 1.893 |
| VASP | supercell | pbesol | 300 eV | 89 | one point | +1 | −261.50979 | −0.580 −0.362 1.580 1.930 |
| VASP | supercell | pbesol | 300 eV | 89 | one point | -1 | −259.30785 | −0.500 0.674 1.851 1.929 |
| VASP | supercell | pbesol | 300 eV | 89 | one point | -1 | −259.85290 | −0.228 0.347 1.858 1.983 |
| VASP | supercell | pbesol | 300 eV | 89 | one point | +1 | −262.23062 | −0.467 −0.419 1.730 1.961 |
| VASP | supercell | pbesol | 300 eV | 89 | one point |  | −260.73605 | −0.442 1.312 1.907 1.968; −0.521 −0.435 1.703 1.972 |
| VASP | supercell | pbesol | 300 eV | 89 | one point |  | −260.70405 | −0.420 0.975 1.919 1.967; −0.517 −0.415 1.441 1.945 |
| VASP | supercell | pbesol | 300 eV | 89 | one point |  | −260.73426 | −0.441 1.308 1.904 1.968; −0.516 −0.433 1.701 1.971 |
| VASP | supercell | r2scan+rvv10 | 330 eV | 90 | one point |  | −801.51961 | −0.650 −0.600 2.080 2.188 |
| VASP | supercell | r2scan+rvv10 | 330 eV | 89 | one point | +1 | −798.52713 | −0.633 −0.576 1.873 2.153 |
| VASP | supercell | r2scan+rvv10 | 330 eV | 89 | one point | -1 | −796.05595 | −0.356 0.239 2.029 2.163 |
| VASP | supercell | r2scan+rvv10 | 330 eV | 89 | one point |  | −796.99726 | −0.596 1.258 2.119 2.192; −0.680 −0.589 1.959 2.180 |
| VASP | supercell | pbesol | 300 eV | 90 | one point |  | −264.85308 | −0.498 −0.434 1.919 1.993 |
| VASP | supercell | hse06 | 330 eV | 89 | one point | +1 | −290.05017 | −0.983 −0.922 2.126 2.361 |
| VASP | supercell | hse06 | 330 eV | 90 | one point |  | −293.38705 | −1.006 −0.947 2.308 2.413 |
| VASP | supercell | hse06 | 330 eV | 89 | one point |  | −288.42382 | −0.942 1.202 2.305 2.415; −1.036 −0.934 2.127 2.390 |
| VASP | supercell | hse06 | 330 eV | 89 | one point | -1 | −287.43222 | −0.767 0.030 2.247 2.377 |
